# The study of a defect in HSE06 for F1-1: Cs2KZn6H12Au3N6O30

Its self-consistent runs, the preliminary ones and those for corrections included. Energies and band edges depend on the cutoff and k-points, and different programs and functionals share no zero. A gap that is reported also takes in k-points off these meshes
| Program | Functional | Cutoff (eV) | Cell | Å³/atom | k-points | Energy (eV) | Band edges on its mesh (eV) | Pressure (GPa) | Largest force (eV/Å) |
| --- | --- | --- | --- | --- | --- | --- | --- | --- | --- |
| Our DFT code | r2scan+rvv10 | 500 | Cs2K1Zn6Au3N6H12O30 | 12.659 | 10 | −91862.32966 | 3.8853 6.3306 | −0.189 | 0.0785 |
| Our DFT code | r2scan+rvv10 | 500 | Cs2K1Zn6Au3N6H12O30 | 12.634 | 10 | −91862.33258 | 3.9035 6.3561 | −0.001 | 0.0062 |
| Our DFT code | r2scan+rvv10 | 500 | Cs2K1Zn6Au3N6H12O30 | 12.634 | 31 | −91862.33252 | 3.9031 6.3540 | −0.001 | 0.0062 |
| Our DFT code | r2scan (the frozen core as stored) | 500 | Cs2K1Zn6Au3N6H12O30 | 12.634 | 10 | −91894.27996 | 3.9262 6.3683 | 0.836 | 0.0754 |
| Our DFT code | r2scan (the frozen core as stored) | 500 | Cs2K1Zn6Au3N6H12O30 | 12.634 | 31 | −91894.27990 | 3.9259 6.3661 | 0.836 | 0.0754 |
| Our DFT code | r2scan (the frozen core as stored) | 500 | Cs2K1Zn6Au3N6H12O30 | 12.634 | 31 | −91894.27990 | 3.9259 6.3661 |  |  |
| Our DFT code | hse06 (the frozen core as stored) | 500 | Cs2K1Zn6Au3N6H12O30 | 12.634 | 6 | −91747.36977 | 3.4468 6.8962 |  |  |
| Our DFT code | r2scan (the frozen core as stored) | 500 | Cs2K1Zn6Au3N6H12O30 | 12.634 | 19 | −91894.27980 | 3.9259 6.3678 | 0.836 | 0.0754 |
| VASP | r2scan | 420 | Cs2K1Zn6Au3N6H12O30 | 12.634 | 19 | −591.85121 |  | −0.639 | 0.7673 |
| VASP | r2scan+rvv10 | 420 | Cs2K1Zn6Au3N6H12O30 | 12.634 | 19 | −580.52251 |  | −1.454 | 0.8308 |
| Our DFT code | r2scan | 500 | Cs2K1Zn6Au3N6H12O30 | 12.634 | 10 | −91894.25832 | 3.9276 6.3723 | 0.867 | 0.0653 |
| Our DFT code | r2scan | 500 | Cs2K1Zn6Au3N6H12O30 | 12.634 | 31 | −91894.25826 | 3.9272 6.3702 | 0.867 | 0.0653 |
| Our DFT code | r2scan | 500 | Cs2K1Zn6Au3N6H12O30 | 12.634 | 10 | −91894.25832 | 3.9276 6.3723 |  |  |
| Our DFT code | r2scan | 500 | Cs2K1Zn6Au3N6H12O30 | 12.634 | 14 | −91894.25820 | 3.9276 6.3719 |  |  |

Its other runs
| Program | Run | Functional | Cutoff or basis | Atoms | k-mesh | Charge | Energy (eV) | Levels round the gap (eV) |
| --- | --- | --- | --- | --- | --- | --- | --- | --- |
| VASP | supercell | pbesol | 420 eV | 120 | one point |  | −653.11002 | 0.437 0.483 2.542 2.553 |
| VASP | supercell | pbesol | 420 eV | 119 | one point | -1 | −648.44932 | 0.060 0.181 2.392 2.426 |
| VASP | supercell | pbesol | 420 eV | 119 | one point | -1 | −648.22132 | 0.143 0.360 2.338 2.550 |
| VASP | supercell | pbesol | 420 eV | 119 | one point | -1 | −648.39282 | −0.122 0.227 2.389 2.410 |
| VASP | supercell | pbesol | 420 eV | 119 | one point | -1 | −648.77270 | 0.303 0.460 2.330 2.393 |
| VASP | supercell | pbesol | 420 eV | 119 | one point | -1 | −648.71153 | 0.077 0.266 2.400 2.439 |
| VASP | supercell | pbesol | 420 eV | 119 | one point | -1 | −648.29289 | 0.275 0.356 2.246 2.418 |
| VASP | supercell | pbesol | 420 eV | 119 | one point | -1 | −648.22008 | 0.150 0.351 2.367 2.562 |
| VASP | supercell | pbesol | 420 eV | 119 | one point | +1 | −649.11384 | −0.161 −0.139 −0.059 2.388 |
| VASP | supercell | pbesol | 420 eV | 119 | one point | +1 | −649.12210 | −0.180 −0.141 −0.055 2.388 |
| VASP | supercell | pbesol | 420 eV | 119 | one point | +1 | −647.93381 | 0.033 0.263 2.411 2.480 |
| VASP | supercell | pbesol | 420 eV | 119 | one point |  | −649.11976 | −0.049 0.076 2.369 2.413; −0.171 0.119 0.226 2.371 |
| VASP | supercell | pbesol | 420 eV | 119 | one point |  | −649.12197 | −0.035 0.106 2.360 2.430; −0.173 0.136 0.250 2.362 |
| VASP | supercell | pbesol | 420 eV | 119 | one point |  | −649.11428 | −0.047 0.074 2.367 2.417; −0.183 0.121 0.224 2.370 |
| VASP | supercell | r2scan+rvv10 | 420 eV | 120 | one point |  | −1161.22522 | 0.171 0.229 2.567 2.582 |
| VASP | supercell | r2scan+rvv10 | 420 eV | 119 | one point | -1 | −1110.44817 | 0.025 0.201 2.344 2.427 |
| VASP | supercell | r2scan+rvv10 | 420 eV | 119 | one point | +1 | −1110.28878 | −0.517 −0.405 −0.308 2.438 |
| VASP | supercell | r2scan+rvv10 | 420 eV | 119 | one point |  | −1110.62647 | −0.403 −0.110 2.390 2.447; −0.429 −0.056 0.098 2.391 |
| VASP | supercell distorted for a carrier | pbesol | 420 eV | 119 | one point | -1 | −648.33748 | 0.873 1.365 2.156 2.283 |
| VASP | supercell distorted for a carrier | pbesol | 420 eV | 119 | one point | -1 | −648.32157 | 0.895 1.386 2.162 2.279 |
| VASP | supercell distorted for a carrier | pbesol | 420 eV | 119 | one point | -1 | −648.32252 | 0.879 1.383 2.168 2.281 |
| VASP | supercell distorted for a carrier | r2scan+rvv10 | 420 eV | 119 | one point | -1 | −1109.98211 | 0.493 1.200 2.164 2.425 |
| VASP | supercell | pbesol | 420 eV | 119 | one point | -1 | −648.77172 | 0.285 0.479 2.326 2.390 |
| VASP | supercell | pbesol | 420 eV | 120 | one point |  | −653.10492 | 0.446 0.492 2.553 2.564 |
| VASP | supercell | hse06 | 420 eV | 119 | one point | -1 | −781.81358 | −0.462 −0.275 2.877 2.963 |
| VASP | supercell | hse06 | 420 eV | 120 | one point |  | −785.39837 | −0.299 −0.241 3.107 3.122 |
| VASP | supercell | hse06 | 420 eV | 119 | one point |  | −781.82930 | −0.996 −0.533 2.942 2.995; −1.012 −0.531 0.332 2.942 |
